# Thermal conductivity of the lattice: Ce2Zn3Te4F6, polymorph S5

The nominal charges in Ce2Zn3Te4F6 are Ce +4, Zn +2, Te -2 and F -1.

Thermal conductivity of the lattice of polymorph S5, from three-phonon and isotope scattering in the learned potential (phono3py, relaxation times, with the terms between branches)
| T (K) | Mean over directions (W/(m K)) | Share from coherence between branches |
| --- | --- | --- |
| 100 | 1.35 | 15% |
| 200 | 0.869 | 38% |
| 300 | 0.724 | 51% |
| 600 | 0.569 | 69% |
| 900 | 0.511 | 77% |

At 300 K, in W/(m K)
| Mean | Error bar | Along a | Along b | Along c | Mean with 30 nm grains |
| --- | --- | --- | --- | --- | --- |
| 0.7 | ±0.3 | 0.885 | 0.472 | 0.919 | 0.602 |

Sources of the error bar of S5, added in quadrature
| Source | Arithmetic | Change (W/(m K)) |
| --- | --- | --- |
| Mesh, carried on to an endless one | (0.724 − 0.597)/(∛(72/24) − 1) | 0.287 |
| Range of the constants | 0.582 − 0.597 | −0.015 |

Diffusivity κ/C and effusivity √(κC) of S5, from the mean conductivity and the harmonic heat capacity
| T (K) | κ (W/(m K)) | C (MJ/(m³ K)) | Diffusivity (mm²/s) | Effusivity (W √s/(m² K)) |
| --- | --- | --- | --- | --- |
| 100 | 1.35 | 1.14 | 1.19 | 1240 |
| 300 | 0.724 | 1.76 | 0.411 | 1130 |
| 600 | 0.569 | 1.87 | 0.304 | 1030 |

The modes of S5 at 300 K, with medians weighted by the heat carried as particles
| Median frequency (THz) | Speed (km/s) | Lifetime (ps) | Mean free path (nm) |
| --- | --- | --- | --- |
| 0.8 | 1.19 | 8.1 | 9.6 |

Anharmonicity of S5
| T (K) | Width ÷ frequency, capped at 100%, mean by heat capacity | Heat capacity in overdamped modes | Anharmonic share of the rms force |
| --- | --- | --- | --- |
| 100 | 0.9% | 0.0% | 19% |
| 300 | 3.2% | 0.0% | 28% |
| 600 | 6.4% | 0.0% | 49% |

Limits and warnings
The bar is the mean's alone, and covers the mesh and the range of the third-order constants, but those constants weren't tested against DFT for S5. It doesn't cover the harmonic supercell's size, four-phonon scattering, the shift of frequencies with temperature or defects, which may matter more.
In S5 a coarser mesh changes the value at 300 K by −18%, so it isn't converged to better than that.
The potential has no spins, so magnetic order, its heat capacity and its coupling to the lattice are left out.
In S5 49% of the rms force at 600 K isn't harmonic, so its values at that temperature and above are rough.
No separate long-range electric term is added to the phonons, so the splitting of longitudinal from transverse optical modes is missing at Γ and rough near it.
The values are for a perfect crystal, and assume that the phase survives at each temperature.

Wall time and hardware
The test of anharmonicity, the third-order constants and phono3py's three runs, in the learned potential, for S5 (60 atoms in the cell): 1,773 s on one H100 and 20 CPU cores, both shared with up to five other calculations.


